# Thermoelectric transport: Si3Sn2Se9O, polymorph F1-6

The nominal charges in Si3Sn2Se9O are Si +4, Sn +4, Se -2 and O -2.

Seebeck coefficient from the bands alone at 300 K, by net doping, for F1-6 with a gap of 2.62 eV, in μV/K (VASP, r²SCAN without spin–orbit coupling; BoltzTraP2; ± is the largest change with a tenth of the k-points left out)
| State | Carriers | 10¹⁸ per cm³ | 10¹⁹ | 10²⁰ | 10¹⁹, with the rate following the density of states |
| --- | --- | --- | --- | --- | --- |
| F1-6 | holes (too heavy for band transport) | +661 | +463 ± 2 | +267 | +447 |
| F1-6 | electrons | −427 | −235 ± 3 | −76 | −163 |

No power factor or zT
Neither is given for holes and electrons, since their scattering wasn't calculated.
